# Excerpts of the magnetic runs: NaCr3Cl8O (part 2 of 3)

These runs are our DFT code's, and start from VASP's structure. Unless another functional is named they are based on r²SCAN, with a Hubbard U where the polymorph has one.

The nominal charges in NaCr3Cl8O are Na +1, Cr +3, Cl -1 and O -2.

Our DFT code, the lowest of the runs with spin–orbit coupling, polymorph F2. Fully relativistic potentials give this energy a zero of its own.
  R²SCAN+U gives a shell that isn't half full too little orbital moment, in an f shell by several times, so its orbital and total
  moments here are unreliable
Magnetization: |M| = 35.9905 μB,  M = (+14.7015, +25.0385, -21.2662) μB
E sigma→0 (E₀):  -83522.539341 eV
--- Hubbard shell moments (per corrected site; Tr N in electrons; μ in μ_B) ---
  shell 0 (Cr): Tr N=4.3318  μ_S=(+1.2290, +2.0930, -1.7774)  μ_L=(-0.0091, -0.0172, +0.0143)  μ=(+1.2199, +2.0758, -1.7631)
  shell 1 (Cr): Tr N=4.3288  μ_S=(+1.2298, +2.0946, -1.7792)  μ_L=(-0.0091, -0.0176, +0.0144)  μ=(+1.2207, +2.0770, -1.7648)
  shell 2 (Cr): Tr N=4.3328  μ_S=(+1.2276, +2.0910, -1.7762)  μ_L=(-0.0091, -0.0177, +0.0147)  μ=(+1.2186, +2.0733, -1.7614)
  shell 3 (Cr): Tr N=4.3289  μ_S=(+1.2336, +2.1008, -1.7841)  μ_L=(-0.0096, -0.0171, +0.0138)  μ=(+1.2240, +2.0837, -1.7703)
  shell 4 (Cr): Tr N=4.3743  μ_S=(+1.2698, +2.1625, -1.8367)  μ_L=(-0.0071, -0.0125, +0.0111)  μ=(+1.2626, +2.1499, -1.8257)
  (the other shells' lines are left out)



Our DFT code, high-frequency dielectric tensor by linear response in HSE06, polymorph F2, and the hybrid's share of exact exchange
  3.424   -0.165    0.362
 -0.165    3.613    0.212
  0.362    0.212    3.434
3 / trace = 3 / 10.471 = 0.287
Our DFT code warned that the k-mesh looks too coarse for this response.

On the structure relaxed in r2SCAN+EpsX+D4, polymorph F2 (52 atoms, P-1, 20.663 Å³ an atom). The gaps are between the points of a coarse k-mesh, and so are upper limits
method and order              E (eV)        gap (eV)  net moment (μB)  moments (μB)
r2SCAN+EpsX+D4, lowest order  -83548.45697  4.486     36.0             Cr |m| 2.36 to 2.75
HSE06+D4, lowest order        -83379.1734   2.719     36.0             Cr |m| 2.33 to 2.73

The lowest order's own cell after that relaxation, and its moments over 0.3 μB, polymorph F2
a =   8.5961   0.0109  -0.0076  (Å; length 8.596)
b =   3.5112  10.8867  -0.0240  (Å; length 11.439)
c =   1.4824   1.4481  11.4820  (Å; length 11.668)
element  fractional position   moment (μB)
Cr       0.2915 0.7638 0.0930  +2.36
Cr       0.8109 0.9291 0.7594  +2.36
Cr       0.1480 0.7127 0.8897  +2.36
Cr       0.6555 0.8814 0.5608  +2.37
Cr       0.6339 0.5457 0.2160  +2.75
Cr       0.8058 0.6035 0.4422  +2.75
Cr       0.8051 0.2616 0.0943  +2.36
Cr       0.3192 0.4285 0.7680  +2.75
Cr       0.6616 0.2104 0.8910  +2.36
Cr       0.1473 0.3707 0.5418  +2.75
Cr       0.1422 0.0451 0.2246  +2.36
Cr       0.2976 0.0928 0.4232  +2.37

Starting structure, polymorph F3-3, as r²SCAN+rVV10 relaxed it
atoms  volume (Å³ an atom)
26     20.523

Our DFT code, linear response in r²SCAN+U, polymorph F3-3, in a first state, with U in = Cr 4.0 eV, cell repeated 2×1×1
Crystal: 52 atoms, lattice volume = 1067.202 Å³
Cr (atom 20 and its equivalents): n₀ = 4.3820, χ₀ = -0.2904 eV⁻¹, χ = -0.1428 eV⁻¹, U = 3.558 eV
Cr (atom 21 and its equivalents): n₀ = 4.3282, χ₀ = -0.2740 eV⁻¹, χ = -0.1396 eV⁻¹, U = 3.513 eV
Cr (atom 22 and its equivalents): n₀ = 4.3376, χ₀ = -0.2776 eV⁻¹, χ = -0.1401 eV⁻¹, U = 3.536 eV
Cr (atom 23 and its equivalents): n₀ = 4.3831, χ₀ = -0.2886 eV⁻¹, χ = -0.1427 eV⁻¹, U = 3.544 eV
Cr (atom 24 and its equivalents): n₀ = 4.3487, χ₀ = -0.2750 eV⁻¹, χ = -0.1394 eV⁻¹, U = 3.534 eV
Cr (atom 25 and its equivalents): n₀ = 4.3475, χ₀ = -0.2736 eV⁻¹, χ = -0.1391 eV⁻¹, U = 3.531 eV

Our DFT code, linear response in r²SCAN+U, polymorph F3-3, in the lowest state of the search below, with U in = Cr 3.54 eV, cell repeated 2×1×1
Crystal: 52 atoms, lattice volume = 1067.202 Å³
Cr (atom 20 and its equivalents): n₀ = 4.3944, χ₀ = -0.2945 eV⁻¹, χ = -0.1442 eV⁻¹, U = 3.542 eV
Cr (atom 21 and its equivalents): n₀ = 4.3421, χ₀ = -0.2786 eV⁻¹, χ = -0.1409 eV⁻¹, U = 3.503 eV
Cr (atom 22 and its equivalents): n₀ = 4.3514, χ₀ = -0.2821 eV⁻¹, χ = -0.1414 eV⁻¹, U = 3.526 eV
Cr (atom 23 and its equivalents): n₀ = 4.3956, χ₀ = -0.2927 eV⁻¹, χ = -0.1440 eV⁻¹, U = 3.529 eV
Cr (atom 24 and its equivalents): n₀ = 4.3626, χ₀ = -0.2795 eV⁻¹, χ = -0.1408 eV⁻¹, U = 3.525 eV
Cr (atom 25 and its equivalents): n₀ = 4.3612, χ₀ = -0.2780 eV⁻¹, χ = -0.1404 eV⁻¹, U = 3.522 eV

U by element, polymorph F3-3. The U used comes from the state before the last search, as the mean over that element's sites, and the last column is how far it moves when recalculated in that search's lowest state
element  U used (eV)  from             change (eV)
Cr       3.54         linear response  -0.02

Occupation-matrix control in r²SCAN+U, polymorph F3-3, Cr with 3 electrons: 12 of 12 starts converged, and the lowest 10 end within 1 meV an ion of each other
above lowest (eV an ion)  gap (eV)  moments (μB)
0.0000                    1.53      Cr |m| 2.38 to 2.83

Our DFT code, U-ramping in r²SCAN+U, polymorph F3-3 (some columns)
ramp step   1: up U = 0.0000 eV  F+E_penalty+E_count = -41784.76318982 eV  (n_scf = 21, accepted)
ramp step   2: up U = 0.2500 eV  F+E_penalty+E_count = -41783.89576482 eV  (n_scf = 12, accepted)
ramp step   3: up U = 0.5000 eV  F+E_penalty+E_count = -41783.03397940 eV  (n_scf = 12, accepted)
ramp step   4: up U = 1.0000 eV  F+E_penalty+E_count = -41781.32701983 eV  (n_scf = 12, accepted)
ramp step   5: up U = 1.5000 eV  F+E_penalty+E_count = -41779.64179580 eV  (n_scf = 12, accepted)
ramp step   6: up U = 2.2500 eV  F+E_penalty+E_count = -41777.15389297 eV  (n_scf = 14, accepted)
ramp step   7: up U = 3.0000 eV  F+E_penalty+E_count = -41774.71312145 eV  (n_scf = 15, accepted)
ramp step   8: up U = 3.5400 eV  F+E_penalty+E_count = -41772.98462016 eV  (n_scf = 15, accepted)

The routes to the ground state at that U, polymorph F3-3. Each is named for its start, which the run is free to leave. The fillings tried have the nominal charge's count of electrons, or one within an electron of it. Where none of them beat the state that the search began with, an element's lowest filling is that state's
route                          E (eV)        gap (eV)  moments (μB)
lowest of all                  -41772.98462  1.532     Cr +2.82,+2.41,+2.40,+2.83,+2.38,+2.40
each element's lowest filling  -41772.98462  1.533     Cr +2.82,+2.41,+2.40,+2.83,+2.38,+2.40
Our code's search              -41772.98462  1.533     Cr +2.82,+2.41,+2.40,+2.83,+2.38,+2.40
U-ramping                      -41772.98462  1.532     Cr +2.82,+2.41,+2.40,+2.83,+2.38,+2.40

Unlike fillings after relaxation of the cell and atoms in r²SCAN+U+D4, polymorph F3-3. The spin orders are calculated on filling 1
state      atoms  volume (Å³ an atom)  space group  E (eV)        gap (eV)  moments (μB)
filling 1  26     21.153               P1           -41775.43545  1.48      Cr +2.85,+2.45,+2.43,+2.86,+2.42,+2.43
filling 2  26     20.963               P1           -41768.13154  2.058     Cr +0.96,+0.84,+0.77,+0.97,+0.83,+0.79

The same in HSE06+D4, polymorph F3-3
state      E (eV)        gap (eV)  moments (μB)
filling 1  -41689.43095  2.652     Cr +2.77,+2.40,+2.38,+2.78,+2.37,+2.38
filling 2  -41683.12544  2.955     Cr +0.93,+0.82,+0.78,+0.93,+0.81,+0.79

The primitive cell to which the supercells and wavevectors below refer, and its spins, polymorph F3-3
a =   5.9870  -0.0099   0.0029  (Å; length 5.987)
b =   2.6254   7.9163   0.0186  (Å; length 8.340)
c =   0.0840   2.2468  11.6029  (Å; length 11.819)
element  fractional position   moment (μB)
Cr       0.5484 0.9278 0.8963  +2.85
Cr       0.8684 0.2543 0.2306  +2.45
Cr       0.4691 0.1541 0.1324  +2.43
Cr       0.7457 0.4885 0.4564  +2.86
Cr       0.0938 0.8100 0.7709  +2.42
Cr       0.1795 0.6144 0.5744  +2.43

Collinear spin orders in r²SCAN+U, polymorph F3-3: the lowest 14 of 47, each against parallel spins in its own supercell (rows of the matrix on the primitive cell)
supercell    spins         above parallel (meV a primitive cell)  gap (eV)
100/011/002  uuuuuudddddd  1.163                                  1.54
100/010/001  udduuu        25.312                                 1.48
101/011/002  uuuudddddduu  33.493                                 1.59
101/011/002  uuuuuudddddd  39.537                                 1.59
200/010/001  uddduuduuudd  45.215                                 1.54
100/010/001  uuuudd        47.219                                 1.46
100/010/001  udddud        47.930                                 1.49
200/010/001  uuuduudddudd  49.389                                 1.53
100/010/001  uuudud        51.769                                 1.48
100/010/001  uuuudu        55.272                                 1.46
101/011/002  udduddduuduu  56.375                                 1.60
200/010/001  udduddduuduu  56.846                                 1.53
200/010/001  ududddduduuu  62.074                                 1.60
101/011/002  udduuuduuddd  62.587                                 1.59

The order that is called the lowest from here on, polymorph F3-3
uuuuuu in 100/010/001

Heisenberg fit, E = −Σ J s·s′ over pairs of unit spins within 7.0 Å, polymorph F3-3: 47 orders, rms energy 83.544 meV, rms miss of an order that is left out 2.664 meV
pair   distance (Å)  pairs a cell  J (meV)         error (meV)
Cr–Cr  3.03–3.07     2             16.492          0.217
Cr–Cr  3.48–3.51     2             6.282           0.207
Cr–Cr  3.53–3.58     2             5.333           0.231
Cr–Cr  3.58–3.60     2             4.194           0.229
Cr–Cr  3.66–3.66     1             4.589           0.337
Cr–Cr  5.67–5.71     2             0.262           0.230
Cr–Cr  5.73–5.76     2             0.572           0.199
Cr–Cr  5.80–5.84     2             0.700           0.213
Cr–Cr  5.86–5.89     2             -0.001          0.208
Cr–Cr  5.93–5.93     1             0.059           0.303
Cr–Cr  5.99–6.03     9             0.240           0.048
Cr–Cr  6.09–6.11     3             -0.044          0.181
Cr–Cr  6.17–6.17     1             0.159           0.276
Cr–Cr  6.25–6.25     1             0.126           0.273
Cr–Cr  6.34–6.34     1             -0.022          0.266
Cr–Cr  6.68–6.72     6             0.074           0.102
Cr–Cr  6.73–6.73     1             0.105           0.227
Cr–Cr  6.79–6.83     3             -0.061          0.181
Cr–Cr  6.86–6.88     6             -0.076          0.116
Cr–Cr  6.92–6.96     3             0.066           0.139
Cr–Cr  7.00–7.00     1             not determined




Classical Monte Carlo on the fitted couplings, without anisotropy, polymorph F3-3. Those that aren't determined keep the damped fit's own values. The order parameter m is the root of the spins' share in their strongest wavevector, and the other columns are the largest cell's. χ is from the net moment's mean square with nothing subtracted, so in a cell with a net moment it grows with the cell
T (K)  m, 288 spins  m, 1152 spins  m, 3456 spins  C (k_B a spin)  χ (μB/T a spin)  net moment / saturation  wavevector
12.2   0.889         0.876          0.872          0.95            320              0.871                    0 0 0
16.1   0.853         0.829          0.823          1.10            215              0.822                    0 0 0
20     0.810         0.784          0.780          1.36            156              0.780                    0 0 0
26.5   0.728         0.705          0.690          1.14            92               0.689                    0 0 0
35.1   0.574         0.537          0.486          1.29            34.4             0.485                    0 0 0
46.6   0.365         0.235          0.154          1.09            0.87             0.083                    0 0.125 0.833
57.6   0.303         0.178          0.113          0.78            0.235            0.047                    0 0.125 0.833
76.5   0.274         0.153          0.095          0.58            0.0868           0.033                    0 0.25 0.833
94.5   0.263         0.145          0.089          0.46            0.0514           0.028                    0 0.5 0.333

Peaks in that Monte Carlo, polymorph F3-3
spins  peak of m's variance (K)  maximum of smoothed C (K)  its height (k_B a spin)
288    39.89                     40.5                       1.68
1152   38.9                      37.7                       1.48
3456   38.4                      37.7                       1.75
peak of m's variance for 8 sets of couplings drawn from the fit's errors, each cooled through half as many temperatures, 288 spins (K): 37.06, 8.02, 42.61, 44.0, 19.12, 43.86, 36.61, 39.25
their standard deviation (K): 13.15
m at the lowest temperature (2 K), from the smallest cell to the largest: 0.983, 0.981, 0.980
the largest cell's strongest wavevector at the 44 temperatures below the peak: 0 0 0 at 44
its highest m there: 0.980

The lowest order after its own relaxation in r²SCAN+U+D4, polymorph F3-3
state         atoms  volume (Å³ an atom)  space group  E (eV)        gap (eV)  moments (μB)
lowest order  26     21.153               P1           -41775.43545  1.48      Cr +2.85,+2.45,+2.43,+2.86,+2.42,+2.43



Our DFT code, the lowest of the runs with spin–orbit coupling, polymorph F3-3. Fully relativistic potentials give this energy a zero of its own.
  R²SCAN+U gives a shell that isn't half full too little orbital moment, in an f shell by several times, so its orbital and total
  moments here are unreliable
Magnetization: |M| = 17.9952 μB,  M = (+2.8109, +14.9053, -9.6830) μB
E sigma→0 (E₀):  -41761.243035 eV
--- Hubbard shell moments (per corrected site; Tr N in electrons; μ in μ_B) ---
  shell 0 (Cr): Tr N=4.3723  μ_S=(+0.4859, +2.5766, -1.6738)  μ_L=(-0.0032, -0.0150, +0.0104)  μ=(+0.4827, +2.5615, -1.6634)
  shell 1 (Cr): Tr N=4.3210  μ_S=(+0.4719, +2.5017, -1.6250)  μ_L=(-0.0029, -0.0200, +0.0112)  μ=(+0.4690, +2.4817, -1.6138)
  shell 2 (Cr): Tr N=4.3304  μ_S=(+0.4714, +2.5010, -1.6247)  μ_L=(-0.0027, -0.0197, +0.0117)  μ=(+0.4687, +2.4812, -1.6130)
  shell 3 (Cr): Tr N=4.3733  μ_S=(+0.4858, +2.5763, -1.6737)  μ_L=(-0.0030, -0.0162, +0.0093)  μ=(+0.4828, +2.5602, -1.6644)
  shell 4 (Cr): Tr N=4.3404  μ_S=(+0.4699, +2.4910, -1.6184)  μ_L=(-0.0055, -0.0185, +0.0127)  μ=(+0.4644, +2.4725, -1.6058)
  (the other shells' lines are left out)



Our DFT code, high-frequency dielectric tensor by linear response in HSE06, polymorph F3-3, and the hybrid's share of exact exchange
  3.706    0.016    0.025
  0.016    3.292    0.394
  0.025    0.394    3.423
3 / trace = 3 / 10.420 = 0.288
Our DFT code warned that the k-mesh looks too coarse for this response.

On the structure relaxed in r2SCAN+EpsX+D4, polymorph F3-3 (26 atoms, P1, 20.597 Å³ an atom). The gaps are between the points of a coarse k-mesh, and so are upper limits
method and order              E (eV)        gap (eV)  net moment (μB)  moments (μB)
r2SCAN+EpsX+D4, lowest order  -41774.17561  4.499     18.0             Cr +2.76,+2.38,+2.36,+2.76,+2.35,+2.36
HSE06+D4, lowest order        -41689.58128  2.73      18.0             Cr +2.74,+2.35,+2.33,+2.75,+2.32,+2.34

The lowest order's own cell after that relaxation, and its moments over 0.3 μB, polymorph F3-3
a =   5.9264  -0.0068   0.0018  (Å; length 5.926)
b =   2.6029   7.8516  -0.0028  (Å; length 8.272)
c =   0.0821   2.1978  11.5037  (Å; length 11.712)
element  fractional position   moment (μB)
Cr       0.5480 0.9280 0.8962  +2.75
Cr       0.8673 0.2544 0.2303  +2.38
Cr       0.4694 0.1548 0.1324  +2.36
Cr       0.7462 0.4883 0.4566  +2.76
Cr       0.0938 0.8095 0.7707  +2.35
Cr       0.1795 0.6141 0.5750  +2.36

Starting structure, polymorph F3 (state S20), as r²SCAN+rVV10 relaxed it
atoms  volume (Å³ an atom)
26     20.801

Our DFT code, linear response in r²SCAN+U, polymorph F3, in a first state, with U in = Cr 4.0 eV, cell repeated 2×1×1
Crystal: 52 atoms, lattice volume = 1081.637 Å³
Cr (atom 20 and its equivalents): n₀ = 4.3485, χ₀ = -0.2736 eV⁻¹, χ = -0.1393 eV⁻¹, U = 3.523 eV
Cr (atom 21 and its equivalents): n₀ = 4.3890, χ₀ = -0.2892 eV⁻¹, χ = -0.1426 eV⁻¹, U = 3.553 eV
Cr (atom 22 and its equivalents): n₀ = 4.3394, χ₀ = -0.2746 eV⁻¹, χ = -0.1396 eV⁻¹, U = 3.523 eV
Cr (atom 23 and its equivalents): n₀ = 4.3804, χ₀ = -0.2892 eV⁻¹, χ = -0.1428 eV⁻¹, U = 3.547 eV
Cr (atom 24 and its equivalents): n₀ = 4.3386, χ₀ = -0.2752 eV⁻¹, χ = -0.1396 eV⁻¹, U = 3.530 eV
Cr (atom 25 and its equivalents): n₀ = 4.3411, χ₀ = -0.2729 eV⁻¹, χ = -0.1391 eV⁻¹, U = 3.521 eV

Our DFT code, linear response in r²SCAN+U, polymorph F3, in the lowest state of the search below, with U in = Cr 3.53 eV, cell repeated 2×1×1
Crystal: 52 atoms, lattice volume = 1081.637 Å³
Cr (atom 20 and its equivalents): n₀ = 4.3625, χ₀ = -0.2781 eV⁻¹, χ = -0.1406 eV⁻¹, U = 3.513 eV
Cr (atom 21 and its equivalents): n₀ = 4.4017, χ₀ = -0.2935 eV⁻¹, χ = -0.1440 eV⁻¹, U = 3.539 eV
Cr (atom 22 and its equivalents): n₀ = 4.3537, χ₀ = -0.2793 eV⁻¹, χ = -0.1409 eV⁻¹, U = 3.514 eV
Cr (atom 23 and its equivalents): n₀ = 4.3930, χ₀ = -0.2935 eV⁻¹, χ = -0.1441 eV⁻¹, U = 3.533 eV
Cr (atom 24 and its equivalents): n₀ = 4.3528, χ₀ = -0.2798 eV⁻¹, χ = -0.1409 eV⁻¹, U = 3.521 eV
Cr (atom 25 and its equivalents): n₀ = 4.3552, χ₀ = -0.2774 eV⁻¹, χ = -0.1405 eV⁻¹, U = 3.513 eV

U by element, polymorph F3. The U used comes from the state before the last search, as the mean over that element's sites, and the last column is how far it moves when recalculated in that search's lowest state
element  U used (eV)  from             change (eV)
Cr       3.53         linear response  -0.01

Occupation-matrix control in r²SCAN+U, polymorph F3, Cr with 3 electrons: 12 of 12 starts converged, and the lowest 10 end within 1 meV an ion of each other
above lowest (eV an ion)  gap (eV)  moments (μB)
0.0000                    1.48      Cr |m| 2.38 to 2.82

Our DFT code, U-ramping in r²SCAN+U, polymorph F3 (some columns)
ramp step   1: up U = 0.0000 eV  F+E_penalty+E_count = -41784.78483359 eV  (n_scf = 21, accepted)
ramp step   2: up U = 0.2500 eV  F+E_penalty+E_count = -41783.91763978 eV  (n_scf = 12, accepted)
ramp step   3: up U = 0.5000 eV  F+E_penalty+E_count = -41783.05604946 eV  (n_scf = 12, accepted)
ramp step   4: up U = 1.0000 eV  F+E_penalty+E_count = -41781.34938624 eV  (n_scf = 12, accepted)
ramp step   5: up U = 1.5000 eV  F+E_penalty+E_count = -41779.66435228 eV  (n_scf = 12, accepted)
ramp step   6: up U = 2.2500 eV  F+E_penalty+E_count = -41777.17657303 eV  (n_scf = 14, accepted)
ramp step   7: up U = 3.0000 eV  F+E_penalty+E_count = -41774.73577085 eV  (n_scf = 15, accepted)
ramp step   8: up U = 3.5300 eV  F+E_penalty+E_count = -41773.03896573 eV  (n_scf = 14, accepted)

The routes to the ground state at that U, polymorph F3. Each is named for its start, which the run is free to leave. The fillings tried have the nominal charge's count of electrons, or one within an electron of it. Where none of them beat the state that the search began with, an element's lowest filling is that state's
route                          E (eV)        gap (eV)  moments (μB)
lowest of all                  -41773.03897  1.483     Cr +2.41,+2.82,+2.38,+2.82,+2.39,+2.40
each element's lowest filling  -41773.03896  1.482     Cr +2.41,+2.82,+2.38,+2.82,+2.39,+2.40
Our code's search              -41773.03897  1.483     Cr +2.41,+2.82,+2.38,+2.82,+2.39,+2.40
U-ramping                      -41773.03897  1.483     Cr +2.41,+2.82,+2.38,+2.82,+2.39,+2.40

Unlike fillings after relaxation of the cell and atoms in r²SCAN+U+D4, polymorph F3. The spin orders are calculated on filling 1
state      atoms  volume (Å³ an atom)  space group  E (eV)        gap (eV)  moments (μB)
filling 1  26     21.442               P1           -41775.46065  1.424     Cr +2.44,+2.86,+2.42,+2.86,+2.42,+2.44
filling 2  26     21.282               P1           -41769.42352  1.844     Cr +0.83,+2.85,+0.78,+0.97,+0.78,+0.83

The same in HSE06+D4, polymorph F3
state      E (eV)        gap (eV)  moments (μB)
filling 1  -41689.40719  2.615     Cr +2.39,+2.78,+2.37,+2.78,+2.37,+2.39
filling 2  -41684.21505  2.68      Cr +0.81,+2.77,+0.76,+0.93,+0.78,+0.81

The primitive cell to which the supercells and wavevectors below refer, and its spins, polymorph F3
a =   6.0611   0.0144  -0.0099  (Å; length 6.061)
b =   1.1211   6.9356   0.0143  (Å; length 7.026)
c =   1.8829   0.4818  13.2653  (Å; length 13.407)
element  fractional position   moment (μB)
Cr       0.4534 0.0703 0.0887  +2.44
Cr       0.1209 0.7642 0.7613  +2.86
Cr       0.5560 0.8738 0.8866  +2.42
Cr       0.2360 0.5223 0.5350  +2.86
Cr       0.8895 0.1889 0.2185  +2.42
Cr       0.7915 0.3905 0.4187  +2.44

Collinear spin orders in r²SCAN+U, polymorph F3: the lowest 14 of 52, each against parallel spins in its own supercell (rows of the matrix on the primitive cell)
supercell    spins         above parallel (meV a primitive cell)  gap (eV)
100/011/002  uuuuuudddddd  0.694                                  1.50
101/011/002  uuuuuudddddd  34.727                                 1.53
100/010/001  uuuddd        35.046                                 1.48
101/011/002  uuuudddddduu  36.790                                 1.53
101/011/002  ududddduduuu  36.903                                 1.53
101/011/002  ududuudududd  39.174                                 1.53
100/010/001  uuuduu        40.528                                 1.47
100/011/002  ududddduduuu  43.507                                 1.51
100/010/001  ududdd        43.668                                 1.46
100/011/002  uuuudddddduu  46.008                                 1.52
100/010/001  uuuudd        46.628                                 1.47
100/011/002  udduuuduuddd  47.549                                 1.52
100/010/001  uddddd        49.768                                 1.46
100/011/002  ududuudududd  50.061                                 1.50

The order that is called the lowest from here on, polymorph F3
uuuuuu in 100/010/001

Heisenberg fit, E = −Σ J s·s′ over pairs of unit spins within 7.0 Å, polymorph F3: 52 orders, rms energy 79.319 meV, rms miss of an order that is left out 1.049 meV
pair   distance (Å)  pairs a cell  J (meV)  error (meV)
Cr–Cr  3.05–3.06     2             14.895   0.077
Cr–Cr  3.50–3.51     2             6.923    0.086
Cr–Cr  3.52–3.52     1             5.880    0.119
Cr–Cr  3.56–3.58     2             4.768    0.081
Cr–Cr  3.59–3.61     2             4.309    0.068
Cr–Cr  5.72–5.72     1             0.521    0.137
Cr–Cr  5.74–5.76     2             0.649    0.081
Cr–Cr  5.80–5.80     1             0.685    0.123
Cr–Cr  5.82–5.84     3             0.292    0.055
Cr–Cr  5.86–5.86     1             0.275    0.131
Cr–Cr  6.06–6.06     7             0.185    0.021
Cr–Cr  6.11–6.13     2             0.190    0.084
Cr–Cr  6.14–6.15     2             0.212    0.082
Cr–Cr  6.16–6.16     1             -0.051   0.121
Cr–Cr  6.20–6.20     1             -0.130   0.121
Cr–Cr  6.42–6.42     1             -0.042   0.125
Cr–Cr  6.45–6.46     2             -0.015   0.075
Cr–Cr  6.56–6.56     1             0.029    0.112
Cr–Cr  6.59–6.60     2             -0.032   0.075
Cr–Cr  6.62–6.62     3             0.078    0.068
Cr–Cr  6.77–6.78     2             -0.015   0.123
Cr–Cr  6.79–6.81     3             -0.185   0.101
Cr–Cr  6.85–6.85     1             -0.024   0.105
Cr–Cr  7.00–7.00     2             -0.065   0.059

Our DFT code, HSE06, polymorph F3, the lowest order, run in supercell 100/011/002
Crystal: 52 atoms, lattice volume = 1115.008 Å³
Magnetization: 36.0000 μB (244.0000 up, 208.0000 down)
Absolute magnetization: 39.9039 μB (∫|ρ↑−ρ↓|, with the PAW one-centre terms)
E sigma→0 (E₀):  -83368.411372 eV

Our DFT code, HSE06, polymorph F3, a rival (uuuuuudddddd in 100/011/002), run in supercell 100/011/002
Crystal: 52 atoms, lattice volume = 1115.008 Å³
Magnetization: 0.0000 μB (226.0000 up, 226.0000 down)
Absolute magnetization: 39.8913 μB (∫|ρ↑−ρ↓|, with the PAW one-centre terms)
E sigma→0 (E₀):  -83368.411998 eV

That rival above the lowest order, polymorph F3. It is the closest among the orders that fit one supercell with the lowest, kept their moments before the hybrid and differ from it in the fitted pairs' alignments. The hybrid's difference is rounded to a hundredth of a meV
functional  meV a primitive cell
r²SCAN+U    0.694
HSE06       -0.310

Classical Monte Carlo on the fitted couplings, without anisotropy, polymorph F3. The order parameter m is the root of the spins' share in their strongest wavevector, and the other columns are the largest cell's. χ is from the net moment's mean square with nothing subtracted, so in a cell with a net moment it grows with the cell
T (K)  m, 288 spins  m, 1152 spins  m, 4320 spins  C (k_B a spin)  χ (μB/T a spin)  net moment / saturation  wavevector
11.2   0.891         0.881          0.873          1.20            435              0.873                    0 0 0
14.8   0.854         0.834          0.828          0.92            295              0.828                    0 0 0
19.7   0.802         0.777          0.763          1.16            189              0.763                    0 0 0
24.4   0.743         0.714          0.693          1.30            126              0.693                    0 0 0
32.3   0.618         0.568          0.531          1.27            55.8             0.530                    0 0 0
42.9   0.399         0.270          0.162          1.46            1.82             0.103                    0 0.2 0.833
53.1   0.311         0.187          0.112          1.05            0.309            0.047                    0 0.1 0.833
70.4   0.276         0.156          0.087          0.68            0.111            0.032                    0 0.1 0.833
87.1   0.266         0.144          0.080          0.51            0.0624           0.027                    0.083 0.1 0

Peaks in that Monte Carlo, polymorph F3
spins  peak of m's variance (K)  maximum of smoothed C (K)  its height (k_B a spin)
288    39.41                     40                         1.70
1152   36.98                     37.3                       1.57
4320   36.01                     37.3                       1.45
peak of m's variance for 8 sets of couplings drawn from the fit's errors, each cooled through half as many temperatures, 288 spins (K): 38.77, 38.38, 39.12, 38.11, 26.46, 38.59, 39.15, 30.66
their standard deviation (K): 4.83
m at the lowest temperature (2 K), from the smallest cell to the largest: 0.982, 0.979, 0.978
the largest cell's strongest wavevector at the 44 temperatures below the peak: 0 0 0 at 44
its highest m there: 0.978

The lowest order after its own relaxation in r²SCAN+U+D4, polymorph F3
state         atoms  volume (Å³ an atom)  space group  E (eV)        gap (eV)  moments (μB)
lowest order  26     21.442               P1           -41775.46065  1.424     Cr +2.44,+2.86,+2.42,+2.86,+2.42,+2.44


Our DFT code, the lowest of the runs with spin–orbit coupling, polymorph F3. Fully relativistic potentials give this energy a zero of its own.
  R²SCAN+U gives a shell that isn't half full too little orbital moment, in an f shell by several times, so its orbital and total
  moments here are unreliable
Magnetization: |M| = 17.9952 μB,  M = (-9.4081, +13.2893, -7.6623) μB
E sigma→0 (E₀):  -41761.302085 eV
--- Hubbard shell moments (per corrected site; Tr N in electrons; μ in μ_B) ---
  shell 0 (Cr): Tr N=4.3416  μ_S=(-1.5757, +2.2258, -1.2831)  μ_L=(+0.0127, -0.0170, +0.0102)  μ=(-1.5630, +2.2088, -1.2729)
  shell 1 (Cr): Tr N=4.3792  μ_S=(-1.6286, +2.3006, -1.3265)  μ_L=(+0.0097, -0.0133, +0.0081)  μ=(-1.6189, +2.2872, -1.3184)
  shell 2 (Cr): Tr N=4.3314  μ_S=(-1.5709, +2.2189, -1.2796)  μ_L=(+0.0139, -0.0181, +0.0107)  μ=(-1.5571, +2.2007, -1.2689)
  shell 3 (Cr): Tr N=4.3705  μ_S=(-1.6289, +2.3010, -1.3267)  μ_L=(+0.0096, -0.0137, +0.0072)  μ=(-1.6193, +2.2873, -1.3195)
  shell 4 (Cr): Tr N=4.3310  μ_S=(-1.5740, +2.2232, -1.2821)  μ_L=(+0.0136, -0.0178, +0.0105)  μ=(-1.5604, +2.2054, -1.2716)
  (the other shells' lines are left out)



Our DFT code, high-frequency dielectric tensor by linear response in HSE06, polymorph F3, and the hybrid's share of exact exchange
  3.588    0.031   -0.037
  0.031    3.108    0.368
 -0.037    0.368    3.573
3 / trace = 3 / 10.269 = 0.292
Our DFT code warned that the k-mesh looks too coarse for this response.

On the structure relaxed in r2SCAN+EpsX+D4, polymorph F3 (26 atoms, P1, 20.888 Å³ an atom). The gaps are between the points of a coarse k-mesh, and so are upper limits
method and order              E (eV)        gap (eV)  net moment (μB)  moments (μB)
r2SCAN+EpsX+D4, lowest order  -41773.99467  4.51      18.0             Cr +2.37,+2.76,+2.35,+2.76,+2.35,+2.37
HSE06+D4, lowest order        -41689.55473  2.705     18.0             Cr +2.34,+2.74,+2.32,+2.74,+2.32,+2.34

The lowest order's own cell after that relaxation, and its moments over 0.3 μB, polymorph F3
a =   6.0002   0.0224  -0.0137  (Å; length 6.000)
b =   1.1190   6.8881  -0.0047  (Å; length 6.978)
c =   1.8563   0.4462  13.1441  (Å; length 13.282)
element  fractional position   moment (μB)
Cr       0.4528 0.0701 0.0884  +2.37
Cr       0.1214 0.7639 0.7611  +2.76
Cr       0.5559 0.8752 0.8864  +2.35
Cr       0.2362 0.5222 0.5349  +2.76
Cr       0.8887 0.1898 0.2189  +2.35
Cr       0.7915 0.3910 0.4182  +2.37

Starting structure, polymorph S22, as r²SCAN+rVV10 relaxed it
atoms  volume (Å³ an atom)
26     20.591

Our DFT code, linear response in r²SCAN+U, polymorph S22, in a first state, with U in = Cr 4.0 eV, cell repeated 2×1×1
Crystal: 52 atoms, lattice volume = 1070.722 Å³
Cr (atom 20 and its equivalents): n₀ = 4.3919, χ₀ = -0.2900 eV⁻¹, χ = -0.1428 eV⁻¹, U = 3.555 eV
Cr (atom 21 and its equivalents): n₀ = 4.3333, χ₀ = -0.2753 eV⁻¹, χ = -0.1397 eV⁻¹, U = 3.525 eV
Cr (atom 22 and its equivalents): n₀ = 4.3396, χ₀ = -0.2745 eV⁻¹, χ = -0.1395 eV⁻¹, U = 3.526 eV
Cr (atom 23 and its equivalents): n₀ = 4.3351, χ₀ = -0.2742 eV⁻¹, χ = -0.1395 eV⁻¹, U = 3.522 eV
Cr (atom 24 and its equivalents): n₀ = 4.3874, χ₀ = -0.2891 eV⁻¹, χ = -0.1426 eV⁻¹, U = 3.552 eV
Cr (atom 25 and its equivalents): n₀ = 4.3377, χ₀ = -0.2751 eV⁻¹, χ = -0.1396 eV⁻¹, U = 3.527 eV

Our DFT code, linear response in r²SCAN+U, polymorph S22, in the lowest state of the search below, with U in = Cr 3.53 eV, cell repeated 2×1×1
Crystal: 52 atoms, lattice volume = 1070.722 Å³
Cr (atom 20 and its equivalents): n₀ = 4.4047, χ₀ = -0.2944 eV⁻¹, χ = -0.1442 eV⁻¹, U = 3.540 eV
Cr (atom 21 and its equivalents): n₀ = 4.3476, χ₀ = -0.2799 eV⁻¹, χ = -0.1410 eV⁻¹, U = 3.516 eV
Cr (atom 22 and its equivalents): n₀ = 4.3537, χ₀ = -0.2791 eV⁻¹, χ = -0.1408 eV⁻¹, U = 3.517 eV
Cr (atom 23 and its equivalents): n₀ = 4.3492, χ₀ = -0.2787 eV⁻¹, χ = -0.1408 eV⁻¹, U = 3.513 eV
Cr (atom 24 and its equivalents): n₀ = 4.4001, χ₀ = -0.2934 eV⁻¹, χ = -0.1440 eV⁻¹, U = 3.537 eV
Cr (atom 25 and its equivalents): n₀ = 4.3520, χ₀ = -0.2798 eV⁻¹, χ = -0.1410 eV⁻¹, U = 3.517 eV

U by element, polymorph S22. The U used comes from the state before the last search, as the mean over that element's sites, and the last column is how far it moves when recalculated in that search's lowest state
element  U used (eV)  from             change (eV)
Cr       3.53         linear response  -0.01

Occupation-matrix control in r²SCAN+U, polymorph S22, Cr with 3 electrons: 12 of 12 starts converged, and the lowest 10 end within 1 meV an ion of each other
above lowest (eV an ion)  gap (eV)  moments (μB)
0.0000                    1.22      Cr |m| 2.38 to 2.82

Our DFT code, U-ramping in r²SCAN+U, polymorph S22 (some columns)
ramp step   1: up U = 0.0000 eV  F+E_penalty+E_count = -41784.73376962 eV  (n_scf = 22, accepted)
ramp step   2: up U = 0.2500 eV  F+E_penalty+E_count = -41783.86660032 eV  (n_scf = 12, accepted)
ramp step   3: up U = 0.5000 eV  F+E_penalty+E_count = -41783.00504886 eV  (n_scf = 12, accepted)
ramp step   4: up U = 1.0000 eV  F+E_penalty+E_count = -41781.29850236 eV  (n_scf = 12, accepted)
ramp step   5: up U = 1.5000 eV  F+E_penalty+E_count = -41779.61363395 eV  (n_scf = 12, accepted)
ramp step   6: up U = 2.2500 eV  F+E_penalty+E_count = -41777.12619307 eV  (n_scf = 14, accepted)
ramp step   7: up U = 3.0000 eV  F+E_penalty+E_count = -41774.68584027 eV  (n_scf = 15, accepted)
ramp step   8: up U = 3.5300 eV  F+E_penalty+E_count = -41772.98942229 eV  (n_scf = 14, accepted)

The routes to the ground state at that U, polymorph S22. Each is named for its start, which the run is free to leave. The fillings tried have the nominal charge's count of electrons, or one within an electron of it. Where none of them beat the state that the search began with, an element's lowest filling is that state's
route                          E (eV)        gap (eV)  moments (μB)
lowest of all                  -41772.98942  1.221     Cr +2.80,+2.39,+2.40,+2.41,+2.82,+2.39
each element's lowest filling  -41772.98942  1.223     Cr +2.80,+2.39,+2.40,+2.41,+2.81,+2.38
Our code's search              -41772.98942  1.221     Cr +2.80,+2.39,+2.40,+2.41,+2.82,+2.39
U-ramping                      -41772.98942  1.221     Cr +2.80,+2.39,+2.40,+2.41,+2.82,+2.39

Unlike fillings after relaxation of the cell and atoms in r²SCAN+U+D4, polymorph S22. The spin orders are calculated on filling 1
state      atoms  volume (Å³ an atom)  space group  E (eV)        gap (eV)  moments (μB)
filling 1  26     21.216               P1           -41775.4358   1.167     Cr +2.83,+2.42,+2.44,+2.44,+2.85,+2.42
filling 2  26     21.082               P1           -41770.62046  1.627     Cr +0.95,+2.43,+0.82,+0.82,+0.96,+2.43

The same in HSE06+D4, polymorph S22
state      E (eV)        gap (eV)  moments (μB)
filling 1  -41689.38509  2.362     Cr +2.75,+2.37,+2.38,+2.39,+2.77,+2.37
filling 2  -41685.21267  2.508     Cr +0.91,+2.38,+0.80,+0.80,+0.93,+2.38

The primitive cell to which the supercells and wavevectors below refer, and its spins, polymorph S22
a =   5.9102  -0.0209   0.0070  (Å; length 5.910)
b =  -0.3579   5.9833  -0.0070  (Å; length 5.994)
c =  -2.3965  -0.9813  15.6002  (Å; length 15.814)
element  fractional position   moment (μB)
Cr       0.9714 0.1376 0.2398  +2.83
Cr       0.6426 0.1495 0.5639  +2.42
Cr       0.0490 0.1516 0.4643  +2.44
Cr       0.7273 0.1440 0.7952  +2.44
Cr       0.4220 0.1301 0.1250  +2.85
Cr       0.3240 0.1368 0.8960  +2.42

Collinear spin orders in r²SCAN+U, polymorph S22: the lowest 14 of 37, each against parallel spins in its own supercell (rows of the matrix on the primitive cell)
supercell    spins         above parallel (meV a primitive cell)  gap (eV)
100/020/001  uuuuuudddddd  1.568                                  1.15
100/010/001  uuudud        20.827                                 1.16
100/020/001  uuududdddudu  22.053                                 1.18
100/010/001  udddud        26.361                                 1.15
101/011/002  uudududdudud  34.986                                 1.20
200/010/001  uuduuudduddd  35.666                                 1.20
100/010/001  uuuddd        36.280                                 1.15
100/010/001  uddddd        40.140                                 1.14
100/020/001  udddddduuuuu  40.847                                 1.16
101/011/002  udududdududu  50.270                                 1.20
100/010/001  uuduuu        53.237                                 1.54
101/011/002  uudddddduuuu  53.740                                 1.21
200/010/001  uudduddduudu  54.667                                 1.21
100/010/001  uddduu        55.353                                 1.15

The order that is called the lowest from here on, polymorph S22
uuuuuu in 100/010/001

Heisenberg fit, E = −Σ J s·s′ over pairs of unit spins within 7.0 Å, polymorph S22: 37 orders, rms energy 79.120 meV, rms miss of an order that is left out 1.269 meV
pair   distance (Å)  pairs a cell  J (meV)  error (meV)
Cr–Cr  3.06–3.06     2             15.130   0.080
Cr–Cr  3.44–3.47     2             6.291    0.080
Cr–Cr  3.51–3.51     1             6.198    0.133
Cr–Cr  3.58–3.62     3             4.512    0.062
Cr–Cr  3.65–3.65     1             3.982    0.144
Cr–Cr  5.75–5.77     2             0.773    0.096
Cr–Cr  5.83–5.84     2             0.166    0.080
Cr–Cr  5.91–5.91     6             0.320    0.025
Cr–Cr  5.99–6.04     8             0.038    0.022
Cr–Cr  6.10–6.14     5             0.231    0.043
Cr–Cr  6.16–6.16     1             0.202    0.126
Cr–Cr  6.68–6.73     5             0.073    0.054
Cr–Cr  6.74–6.78     5             0.015    0.062
Cr–Cr  6.80–6.82     3             -0.057   0.064
Cr–Cr  6.86–6.89     3             -0.022   0.096
Cr–Cr  6.94–6.97     4             -0.098   0.074
